# Excerpts of the magnetic runs: VXe2Se3N (part 2 of 4)

These runs are our DFT code's, and start from VASP's structure. Unless another functional is named they are based on r²SCAN, with a Hubbard U where the polymorph has one.

The nominal charges in VXe2Se3N are V +5, Xe +2, Se -2 and N -3.




Classical Monte Carlo on the fitted couplings, without anisotropy, polymorph S252. Those that aren't determined keep the damped fit's own values. The order parameter m is the root of the spins' share in their strongest wavevector, and the other columns are the largest cell's. χ is from the net moment's mean square with nothing subtracted, so in a cell with a net moment it grows with the cell
T (K)  m, 448 spins  m, 840 spins  m, 3920 spins  C (k_B a spin)  χ (μB/T a spin)  net moment / saturation  wavevector
6.27   0.655         0.539         0.355          0.93            0.721            0.070                    0 0.5 0
8.32   0.566         0.517         0.402          0.89            1.07             0.100                    0 0.5 0.5
10.3   0.571         0.550         0.445          1.03            0.423            0.070                    0 0.4 0.5
13.7   0.664         0.563         0.397          0.99            0.35             0.073                    0 0.5 0.25
18.1   0.575         0.514         0.373          1.30            0.258            0.071                    0 0.5 0.5
22.4   0.559         0.496         0.346          0.82            0.233            0.075                    0 0.5 0.25
29.8   0.566         0.438         0.341          1.01            0.192            0.079                    0 0.5 0.5
39.5   0.459         0.405         0.261          1.00            0.0983           0.064                    0 0.5 0.25

Peaks in that Monte Carlo, polymorph S252
spins  peak of m's variance (K)  maximum of smoothed C (K)  its height (k_B a spin)
448    12.8                      60.4                       1.16
840    14.0                      56.2                       1.14
3920   19.87                     18.1                       1.12
peak of m's variance for 8 sets of couplings drawn from the fit's errors, each cooled through half as many temperatures, 448 spins (K): 27.74, 41.06, 31.79, 16.48, 32.67, 53.05, 20.46, 15.08
their standard deviation (K): 12.9
m at the lowest temperature (2 K), from the smallest cell to the largest: 0.696, 0.558, 0.444
the largest cell's strongest wavevector at the 23 temperatures below the peak: 0 0.5 0 at 5; 0 0.5 0.25 at 5; 0 0.4 0.5 at 5; 0 0.5 0.5 at 5; others at 3
its highest m there: 0.445, too low to establish an order with one wavevector

The lowest order after its own relaxation in r²SCAN+D4, polymorph S252
state         atoms  volume (Å³ an atom)  space group  E (eV)         gap (eV)  moments (μB)
lowest order  56     33.61                P1           -244533.81643  0.0       V +0.90,-0.70,+0.91,+0.98,+1.04,+0.97,+1.03,+1.03 Se |m| 0.01 to 0.13



Our DFT code, the lowest of the runs with spin–orbit coupling, polymorph S252. Fully relativistic potentials give this energy a zero of its own.
Magnetization: |M| = 4.9913 μB,  M = (-0.0006, +0.0098, +4.9912) μB
E sigma→0 (E₀):  -244458.010092 eV

On the structure relaxed in HSE06+D4, polymorph S252 (56 atoms, P1, 33.822 Å³ an atom). The gaps are between the points of a coarse k-mesh, and so are upper limits
method and order          E (eV)         gap (eV)  net moment (μB)  moments (μB)
HSE06+D4, lowest order    -244136.39646  0.0       3.0              V +1.22,-1.25,-1.29,+1.12,+1.15,+1.12,+1.28,+1.21 Se |m| 0.00 to 0.30
HSE06+D4, parallel spins  -244136.39646  0.0       3.0              V +1.22,-1.25,-1.29,+1.12,+1.15,+1.12,+1.28,+1.21 Se |m| 0.00 to 0.30
runs in which some moments turned over or changed size, to under a third, and which so ended in another state than they started in: that relaxation; the second row


Our DFT code, HSE06+D4, polymorph S252: the lowest order once more, with slower mixing, since none of the final hybrid runs ended in it. It is on the structure that r²SCAN+D4 relaxed, at 500 eV and on a 2×1×1 k-mesh
Crystal: 56 atoms, lattice volume = 1882.167 Å³
Magnetization: 2.0000 μB (329.0000 up, 327.0000 down)
Absolute magnetization: 14.4791 μB (∫|ρ↑−ρ↓|, with the PAW one-centre terms)
E sigma→0 (E₀):  -244132.866115 eV
gap on that mesh (eV): 0.000
element  moment in r²SCAN (μB)  in HSE06 (μB)
V        +0.90                  +0.03
V        -0.70                  +1.30
V        +0.91                  +1.23
V        +0.98                  +1.06
V        +1.04                  +1.06
V        +0.97                  +1.09
V        +1.03                  +1.10
V        +1.03                  -1.23
runs in which some moments turned over or changed size, to under a third, and which so ended in another state than they started in: this one

Starting structure, polymorph S28, from a relaxation in r²SCAN+rVV10 that was later run again
atoms  volume (Å³ an atom)
56     31.554

The state that goes on, after relaxation of the cell and atoms in r²SCAN+D4, polymorph S28
state    atoms  volume (Å³ an atom)  space group  E (eV)         gap (eV)  moments (μB)
start 1  56     33.137               P1           -244533.88581  0.0       V +0.80,+0.90,+0.73,+0.74,+0.90,+0.81,+0.90,+0.90 Se |m| 0.03 to 0.20

The primitive cell to which the supercells and wavevectors below refer, and its spins, polymorph S28
a =   6.7674   0.0139  -0.0248  (Å; length 6.767)
b =   3.3997  11.2980  -0.0145  (Å; length 11.798)
c =   1.2692   4.7673  24.2802  (Å; length 24.776)
element  fractional position   moment (μB)
V        0.3444 0.8810 0.6419  +0.80
V        0.6989 0.6371 0.7691  +0.90
V        0.8123 0.8820 0.6403  +0.73
V        0.4740 0.0812 0.7520  +0.74
V        0.5881 0.3258 0.6230  +0.90
V        0.9417 0.0822 0.7506  +0.81
V        0.1230 0.3255 0.6243  +0.90
V        0.1640 0.6372 0.7680  +0.90


The order that is called the lowest from here on, polymorph S28
duduuuuuuuuddddu in 200/010/001
By total energy a primitive cell, a run in another supercell lies below it, because the two supercells' parallel starts differ by more than its lead over that run. That can come from their k-meshes, or from a parallel start trapped in a higher state, which would flatter its supercell's orders, so this order may not be the lowest.







The lowest order after its own relaxation in r²SCAN+D4, polymorph S28. A supercell has its own k-mesh, so this energy doesn't compare with the primitive cell's
state         atoms  volume (Å³ an atom)  space group  E (eV)         gap (eV)  moments (μB)
lowest order  112    33.133               P1           -489067.88227  0.067     V |m| 0.73 to 1.01 Se |m| 0.00 to 0.19



Our DFT code, the lowest of the runs with spin–orbit coupling, polymorph S28. Fully relativistic potentials give this energy a zero of its own.
Magnetization: |M| = 2.0680 μB,  M = (+0.0239, -0.0196, +2.0678) μB
E sigma→0 (E₀):  -488916.278343 eV


The lowest order's own cell after that relaxation, and its moments over 0.3 μB, polymorph S28
a =  -3.9742 -11.3519  -0.2678  (Å; length 12.030)
b = -13.5575  -0.7087  -0.1433  (Å; length 13.577)
c =  -1.8571  -5.2859 -24.4566  (Å; length 25.090)
element  fractional position   moment (μB)
V        0.1030 0.3304 0.3630  -1.27
V        0.3687 0.1325 0.2461  +1.81
V        0.1025 0.0762 0.3630  -1.31
V        0.9362 0.2838 0.2446  +1.33
V        0.6699 0.2288 0.3605  +1.27
V        0.9361 0.0304 0.2443  +1.31
V        0.6701 0.4778 0.3624  +1.83
V        0.3700 0.3812 0.2464  +1.19
V        0.1032 0.8305 0.3629  +1.32
V        0.3687 0.6332 0.2460  +1.83
V        0.1027 0.5762 0.3628  +1.35
V        0.9361 0.7839 0.2446  -1.34
V        0.6696 0.7287 0.3607  -1.28
V        0.9355 0.5304 0.2443  -1.33
V        0.6701 0.9776 0.3625  -1.83
V        0.3700 0.8808 0.2462  +1.15

Starting structure, polymorph S358, from a relaxation in r²SCAN+rVV10 that was later run again
atoms  volume (Å³ an atom)
28     32.462

The state that goes on, after relaxation of the cell and atoms in r²SCAN+D4, polymorph S358
state    atoms  volume (Å³ an atom)  space group  E (eV)         gap (eV)  moments (μB)
start 1  28     34.842               P1           -122267.37184  0.196     V +1.24,+1.24,+1.25,+1.24 Se |m| 0.07 to 0.12

The primitive cell to which the supercells and wavevectors below refer, and its spins, polymorph S358
a =   5.0595   0.0001  -0.1101  (Å; length 5.061)
b =  -0.0041   7.1642  -0.0058  (Å; length 7.164)
c =  -1.9308  -1.1689  26.9568  (Å; length 27.051)
element  fractional position   moment (μB)
V        0.4181 0.2002 0.6229  +1.24
V        0.9710 0.9684 0.7291  +1.24
V        0.4159 0.7002 0.6229  +1.25
V        0.9688 0.4683 0.7291  +1.25

Collinear spin orders in r²SCAN, polymorph S358: the lowest 14 of 44, each against parallel spins in its own supercell (rows of the matrix on the primitive cell)
supercell    spins         above parallel (meV a primitive cell)  gap (eV)
101/011/002  uududdud      -133.744                               0.45
101/011/002  uduududd      -133.310                               0.45
101/011/002  udddduuu      -126.560                               0.44
101/011/002  uuuddddu      -125.739                               0.44
101/010/002  uudddduu      -108.497                               0.41
101/010/002  udduduud      -108.188                               0.41
101/012/003  uuuuduuddddd  -103.282                               0.42
101/012/003  uuuudduddddu  -103.190                               0.42
101/010/002  uududdud      -102.041                               0.40
101/012/003  uuddduuuuddu  -91.537                                0.32
101/012/003  uuddduuuuduu  -90.993                                0.26
101/010/002  uuuddddu      -90.580                                0.40
101/010/003  uuuudduddudd  -85.724                                0.36
101/012/003  uuuduududdud  -85.561                                0.38

The order that is called the lowest from here on, polymorph S358
uududdud in 101/011/002

Heisenberg fit, E = −Σ J s·s′ over pairs of unit spins within 13.5 Å, polymorph S358: 44 orders, rms energy 76.343 meV, rms miss of an order that is left out 2.538 meV
pair  distance (Å)  pairs a cell  J (meV)  error (meV)
V–V   3.58–3.58     4             -1.630   0.167
V–V   4.21–4.22     8             0.396    0.185
V–V   5.06–5.06     4             -10.149  0.094
V–V   6.19–6.21     6             -0.017   0.123
V–V   6.21–6.21     2             -0.076   0.233
V–V   6.58–6.59     8             0.486    0.113
V–V   7.16–7.16     4             -3.319   0.126
V–V   8.30–8.31     6             -1.966   0.099
V–V   8.32–8.32     2             -1.414   0.206
V–V   8.77–8.77     8             0.238    0.051
V–V   9.72–9.73     12            -0.165   0.069
V–V   9.74–9.74     4             -0.152   0.151
V–V   10.12–10.12   4             0.124    0.117
V–V   10.72–10.73   4             -0.181   0.148
V–V   10.75–10.75   8             -0.617   0.084
V–V   11.87–11.89   8             0.085    0.062
V–V   12.07–12.09   8             -0.003   0.081
V–V   12.40–12.40   8             -0.220   0.070
V–V   13.08–13.10   8             0.517    0.154
V–V   13.10–13.11   8             -0.072   0.106

Our DFT code, HSE06, polymorph S358, the lowest order, run in supercell 101/011/002
Crystal: 56 atoms, lattice volume = 1951.127 Å³
Magnetization: 0.0000 μB (328.0000 up, 328.0000 down)
Absolute magnetization: 18.1970 μB (∫|ρ↑−ρ↓|, with the PAW one-centre terms)
E sigma→0 (E₀):  -244122.746482 eV

Our DFT code, HSE06, polymorph S358, a rival (uduududd in 101/011/002), run in supercell 101/011/002
Crystal: 56 atoms, lattice volume = 1951.127 Å³
Magnetization: 0.0000 μB (328.0000 up, 328.0000 down)
Absolute magnetization: 18.1966 μB (∫|ρ↑−ρ↓|, with the PAW one-centre terms)
E sigma→0 (E₀):  -244122.746058 eV

That rival above the lowest order, polymorph S358. It is the closest among the orders that fit one supercell with the lowest, kept their moments before the hybrid and differ from it in the fitted pairs' alignments. The hybrid's difference is rounded to a hundredth of a meV
functional  meV a primitive cell
r²SCAN      0.434
HSE06       0.210

Classical Monte Carlo on the fitted couplings, without anisotropy, polymorph S358. The order parameter m is the root of the spins' share in their strongest wavevector, and the other columns are the largest cell's. χ is from the net moment's mean square with nothing subtracted, so in a cell with a net moment it grows with the cell
T (K)  m, 480 spins  m, 1120 spins  m, 4480 spins  C (k_B a spin)  χ (μB/T a spin)  net moment / saturation  wavevector
3.88   0.816         0.896          0.573          0.92            0.000892         0.001                    0.45 0.5 0.5
5      0.834         0.772          0.626          0.86            0.000911         0.002                    0.45 0.5 0.5
6.36   0.845         0.768          0.529          1.20            0.00105          0.002                    0.45 0.5 0.75
8.44   0.834         0.785          0.534          1.10            0.000958         0.002                    0.45 0.5 0.25
10.4   0.743         0.835          0.594          0.98            0.000952         0.002                    0.45 0.5 0.75
13.8   0.745         0.857          0.693          1.08            0.000999         0.003                    0.45 0.5 0.25
18.4   0.784         0.754          0.560          1.06            0.000941         0.003                    0.45 0.5 0.25
22.7   0.774         0.740          0.504          1.01            0.000981         0.003                    0.45 0.5 0.5
30.1   0.706         0.695          0.514          1.40            0.00105          0.004                    0.45 0.5 0.75
40     0.628         0.635          0.458          1.27            0.00102          0.005                    0.45 0.5 0.75
50     0.578         0.522          0.341          1.51            0.00112          0.006                    0.45 0.5 0.5
65.7   0.427         0.309          0.208          1.62            0.00121          0.007                    0.45 0.5 0.5
81.2   0.296         0.230          0.137          1.08            0.00135          0.008                    0.45 0.5 0.75
108    0.242         0.178          0.100          0.61            0.00121          0.008                    0.5 0.5 0.25

Peaks in that Monte Carlo, polymorph S358
spins  peak of m's variance (K)  maximum of smoothed C (K)  its height (k_B a spin)
480    29.84                     65.7                       1.55
1120   6.31                      61.2                       1.60
4480   9.73                      53.1                       1.65
peak of m's variance for 8 sets of couplings drawn from the fit's errors, each cooled through half as many temperatures, 480 spins (K): 7.03, 6.82, 6.8, 11.09, 6.94, 11.28, 7.02, 7.14
their standard deviation (K): 1.96
m at the lowest temperature (2 K), from the smallest cell to the largest: 0.896, 0.912, 0.578
the largest cell's strongest wavevector at the 16 temperatures below the peak: 0.45 0.5 0.5 at 7; 0.45 0.5 0.75 at 5; 0.45 0.5 0 at 2; 0.45 0.5 0.25 at 2
its highest m there: 0.695, too low to establish an order with one wavevector
m stays large well above the peak of its variance, so that peak may lie below the temperature at which the order is lost

The lowest order after its own relaxation in r²SCAN+D4, polymorph S358. A supercell has its own k-mesh, so this energy doesn't compare with the primitive cell's
state         atoms  volume (Å³ an atom)  space group  E (eV)         gap (eV)  moments (μB)
lowest order  56     35.195               P1           -244534.54947  0.457     V +1.35,+1.36,-1.37,+1.36,-1.35,-1.36,+1.37,-1.36



Our DFT code, the lowest of the runs with spin–orbit coupling, polymorph S358. Fully relativistic potentials give this energy a zero of its own.
Magnetization: |M| = 0.0000 μB,  M = (-0.0000, +0.0000, -0.0000) μB
E sigma→0 (E₀):  -244458.900179 eV

Our DFT code, high-frequency dielectric tensor by linear response in HSE06, polymorph S358, and the hybrid's share of exact exchange
  6.930    0.025   -0.117
  0.025    5.554   -0.003
 -0.117   -0.003    2.558
3 / trace = 3 / 15.042 = 0.199
Our DFT code warned that the k-mesh looks too coarse for this response.


The lowest order's own cell after that relaxation, and its moments over 0.3 μB, polymorph S358
a =   5.2382   7.0611  -0.1200  (Å; length 8.793)
b =   5.2201  -7.0417  -0.1006  (Å; length 8.766)
c =  -3.2219   1.1596 -26.4499  (Å; length 26.671)
element  fractional position   moment (μB)
V        0.9930 0.8011 0.3764  +1.65
V        0.6026 0.6429 0.2713  +1.66
V        0.2397 0.5524 0.3761  -1.67
V        0.3494 0.8942 0.2710  +1.66
V        0.4930 0.3010 0.3764  -1.65
V        0.1026 0.1429 0.2713  -1.66
V        0.7397 0.0524 0.3761  +1.67
V        0.8494 0.3942 0.2710  -1.66

Starting structure, polymorph S10, from a relaxation in r²SCAN+rVV10 that was later run again
atoms  volume (Å³ an atom)
56     31.634

The state that goes on, after relaxation of the cell and atoms in r²SCAN+D4, polymorph S10
state    atoms  volume (Å³ an atom)  space group  E (eV)         gap (eV)  moments (μB)
start 1  56     33.28                P1           -244533.86449  0.0       V +0.71,+0.86,+0.83,+0.82,+0.87,+0.73,+0.93,+0.94 Se |m| 0.03 to 0.21

The primitive cell to which the supercells and wavevectors below refer, and its spins, polymorph S10
a =   6.7674  -0.0240  -0.0043  (Å; length 6.767)
b =  -3.4177  11.2959   0.0754  (Å; length 11.802)
c =  -1.9004  -4.7611  24.3759  (Å; length 24.909)
element  fractional position   moment (μB)
V        0.8056 0.1553 0.6452  +0.71
V        0.7158 0.3992 0.7716  +0.86
V        0.2744 0.1562 0.6465  +0.83
V        0.4838 0.9551 0.7557  +0.82
V        0.0437 0.7119 0.6303  +0.87
V        0.9526 0.9557 0.7570  +0.73
V        0.5780 0.7121 0.6290  +0.93
V        0.1816 0.3992 0.7732  +0.94


The order that is called the lowest from here on, polymorph S10
uududuudddududdu in 110/020/001
By total energy a primitive cell, a run in another supercell lies below it, because the two supercells' parallel starts differ by more than its lead over that run. That can come from their k-meshes, or from a parallel start trapped in a higher state, which would flatter its supercell's orders, so this order may not be the lowest.

Heisenberg fit, E = −Σ J s·s′ over pairs of unit spins within 13.5 Å, polymorph S10: 35 orders, rms energy 91.380 meV, rms miss of an order that is left out 41.490 meV
pair  distance (Å)  pairs a cell  J (meV)         error (meV)
V–V   3.15–3.17     4             40.673          4.296
V–V   3.60–3.62     4             -0.014          2.647
V–V   4.07–4.22     11            3.566           1.200
V–V   4.29–4.29     1             4.715           6.168
V–V   4.94–4.95     4             -5.804          2.823
V–V   5.60–5.79     4             -0.240          1.694
V–V   5.86–5.88     4             not determined
V–V   6.12–6.31     9             not determined
V–V   6.32–6.38     8             not determined
V–V   6.53–6.57     3             not determined
V–V   6.77–6.77     8             not determined
V–V   7.17–7.34     9             not determined
V–V   7.41–7.41     2             not determined
V–V   7.62–7.62     1             not determined
V–V   8.04–8.12     4             not determined
V–V   8.36–8.40     8             not determined
V–V   9.05–9.18     11            not determined
V–V   9.26–9.45     13            not determined
V–V   9.49–9.54     4             not determined
V–V   9.72–9.82     9             not determined
V–V   9.92–10.11    6             not determined
V–V   10.14–10.33   5             not determined
V–V   10.37–10.39   4             not determined
V–V   10.82–11.01   8             not determined
V–V   11.08–11.10   4             not determined
V–V   11.28–11.40   9             not determined
V–V   11.48–11.60   6             not determined
V–V   11.73–11.92   19            not determined
V–V   11.93–12.04   6             not determined
V–V   12.20–12.25   6             not determined
V–V   12.40–12.51   7             not determined
V–V   12.62–12.67   5             not determined
V–V   12.85–13.01   13            not determined
V–V   13.08–13.25   8             not determined
V–V   13.28–13.31   5             not determined




No Monte Carlo for polymorph S10, as the fit doesn't determine the couplings: it misses an order that is left out by over two fifths of the rms energy
range of the orders' energies, a spin, over k_B (K): 549

The lowest order after its own relaxation in r²SCAN+D4, polymorph S10. A supercell has its own k-mesh, so this energy doesn't compare with the primitive cell's
state         atoms  volume (Å³ an atom)  space group  E (eV)         gap (eV)  moments (μB)
lowest order  112    33.263               P1           -489067.84476  0.102     V |m| 0.75 to 1.04 Se |m| 0.00 to 0.18


Our DFT code, the lowest of the runs with spin–orbit coupling, polymorph S10. Fully relativistic potentials give this energy a zero of its own.
Magnetization: |M| = 0.0000 μB,  M = (+0.0000, +0.0000, +0.0000) μB
E sigma→0 (E₀):  -488916.277738 eV



The lowest order's own cell after that relaxation, and its moments over 0.3 μB, polymorph S10
a =   2.9689  11.2731   0.2639  (Å; length 11.660)
b = -13.6904   0.5524  -0.1052  (Å; length 13.702)
c =  -1.5384  -4.3851  24.0973  (Å; length 24.541)
element  fractional position   moment (μB)
V        0.1606 0.1826 0.6417  +1.40
V        0.4040 0.3372 0.7573  +1.28
V        0.1609 0.4284 0.6413  -1.38
V        0.9733 0.7649 0.7607  +1.37
V        0.7297 0.8567 0.6447  -1.29
V        0.9733 0.5104 0.7603  +1.41
V        0.7309 0.6051 0.6435  +1.84
V        0.4029 0.5878 0.7588  -1.84
V        0.1606 0.6826 0.6417  -1.40
V        0.4040 0.8372 0.7573  -1.28
V        0.1610 0.9284 0.6413  +1.38
V        0.9733 0.2649 0.7607  -1.37
V        0.7297 0.3567 0.6447  +1.29
V        0.9733 0.0104 0.7603  -1.41
V        0.7309 0.1051 0.6435  -1.84
V        0.4029 0.0878 0.7588  +1.84

Starting structure, polymorph S18, as r²SCAN+rVV10 relaxed it
atoms  volume (Å³ an atom)
56     31.655

The state that goes on, after relaxation of the cell and atoms in r²SCAN+D4, polymorph S18
state    atoms  volume (Å³ an atom)  space group  E (eV)         gap (eV)  moments (μB)
start 1  56     33.238               P1           -244533.88212  0.0       V +0.70,+0.84,+0.83,+0.82,+0.87,+0.73,+0.94,+0.96 Se |m| 0.03 to 0.20

The primitive cell to which the supercells and wavevectors below refer, and its spins, polymorph S18
a =   6.7656  -0.0789  -0.0194  (Å; length 6.766)
b =  -3.3928  11.3120  -0.0731  (Å; length 11.810)
c =  -1.8735  -5.1030  24.4487  (Å; length 25.046)
element  fractional position   moment (μB)
V        0.8260 0.1537 0.6437  +0.70
V        0.7424 0.4048 0.7705  +0.84
V        0.2952 0.1545 0.6450  +0.83
V        0.5044 0.9584 0.7534  +0.82
V        0.0582 0.7082 0.6276  +0.87
V        0.9733 0.9590 0.7548  +0.73
V        0.5927 0.7086 0.6262  +0.94
V        0.2079 0.4045 0.7719  +0.96

